# Inelastic neutron scattering: Ga2Ir3Pb3O12, polymorph S58

The nominal charges in Ga2Ir3Pb3O12 are Ga +3, Ir +4, Pb +2 and O -2.

Inelastic neutron scattering of polymorph S58: peaks of a powder's coherent one-phonon spectrum at 20 K, from the learned potential's phonons, averaged over Q from 2 to 10 1/Å
A peak is a bin, 1.05 meV wide, that stands over three combined standard errors above the dip between it and any higher one. The search starts after the first bin that lies wholly above 0.1 THz, and at most the ten highest are listed.
| Energy (meV) | THz | S (fm² per meV and atom) | Standard error of S over ten batches of directions |
| --- | --- | --- | --- |
| 6.8 | 1.66 | 0.1451 | ±0.0043 |
| 14.2 | 3.44 | 0.0968 | ±0.0031 |
| 16.3 | 3.95 | 0.0752 | ±0.0020 |
| 19.5 | 4.71 | 0.0625 | ±0.0010 |
| 24.8 | 5.99 | 0.0487 | ±0.0007 |
| 29.0 | 7.01 | 0.0488 | ±0.0009 |
| 31.1 | 7.52 | 0.0496 | ±0.0014 |
| 59.5 | 14.40 | 0.0526 | ±0.0009 |
| 64.8 | 15.67 | 0.0522 | ±0.0010 |
| 68.0 | 16.43 | 0.0536 | ±0.0007 |

Limits and warnings
The bars cover the sampling alone. Incoherent scattering, absorption, scattering by several phonons and the modes' widths are left out, as is which Q and E an instrument can reach.
No separate long-range electric term is added to the phonons, so the splitting of longitudinal from transverse optical modes is missing at Γ and rough near it.
Neutrons are strongly absorbed by natural Ir, and that absorption is left out.
The potential has no spins, and magnetic scattering is left out.

Wall time and hardware
The phonons, the pair distributions and the neutron spectra together, in the learned potential, for S58 (20 atoms in the cell): 40 s on one H100 and 20 CPU cores, both shared with up to five other calculations.
